# Thermal expansion and heat capacity: Ti2Sn3S7O28, polymorph F3

The nominal charges in Ti2Sn3S7O28 are Ti +4, Sn +2, S +6 and O -2.

The phonons here are calculated in the learned interatomic potential that was used for the structure search.

Polymorph F3's values are those of ordering F3-1 (P1, 40 atoms) alone. It stands for 100% of the weight at 300 K, which is its own and that of any other orderings that weren't calculated and are assigned to it. It is periodic, so disorder among the sites isn't included.

## Polymorph F3

The ordering (P1, 40 atoms) was taken from DFT and relaxed again in the learned potential, since phonons need a structure at rest in the forces that are used. Its volume went from 14.236 to 14.392 Å³ per atom, a change of 1.1%, and the furthest that an atom moved within the cell was 0.275 Å. The conventional cell is then a = 4.947, b = 10.088 and c = 12.318 Å, with α = 103.6°, β = 99.1° and γ = 100.0°.

The force constants come from moving each of the 40 atoms of the primitive cell by ±0.02 Å along three axes, in a supercell of 2840 atoms whose shortest repeat is 36.9 Å. On a mesh of 12×6×6 wave vectors, which avoids Γ, the frequencies reach 40.90 THz and average 15.00 THz. As interpolated, the lowest is imaginary, at 1.09i THz, and the 0.25% of the modes that are imaginary or under 0.1 THz are left out of every sum.

The softest interpolated modes were calculated again in supercells that hold their wave vectors, which are given in the conventional cell's reciprocal axes.

| q | Atoms in the supercell | Lowest mode as interpolated (THz) | Calculated directly (THz) |
| --- | --- | --- | --- |
| (0, 0, 1/2) | 80 | 1.20i | 0.41 |

The harmonic modes give the following.

| T (K) | Heat capacity at a fixed cell (J/(K mol of atoms)) | Vibrational entropy (J/(K mol of atoms)) |
| --- | --- | --- |
| 50 | 3.70 | 2.25 |
| 100 | 7.66 | 6.11 |
| 150 | 10.51 | 9.78 |
| 200 | 12.74 | 13.12 |
| 250 | 14.57 | 16.17 |
| 300 | 16.09 | 18.96 |
| 350 | 17.37 | 21.54 |
| 400 | 18.43 | 23.93 |
| 450 | 19.32 | 26.16 |
| 500 | 20.06 | 28.23 |
| 600 | 21.19 | 31.99 |
| 700 | 21.99 | 35.33 |
| 800 | 22.57 | 38.30 |
| 900 | 23.00 | 40.99 |
| 1000 | 23.32 | 43.43 |

As a test, six supercells were drawn from the harmonic phonons' own distribution of displacements, with zero-point motion. This is the rms force that the harmonic constants miss in them, as a share of the whole, at the first of 100, 300 and 600 K where it passes 40%. The test's supercell is smaller than the phonons', and has harmonic constants of its own. A large share need not shift an element's mean frequency much.

| T (K) | All atoms of F3 | O | S | Ti | Sn |
| --- | --- | --- | --- | --- | --- |
| 300 | 47% | 52% | 42% | 23% | 30% |


